# A search for the voltage window for S3: Sr5Ge2Cl2

Its self-consistent runs, the preliminary ones and those for corrections included. Energies and band edges depend on the cutoff and k-points, and different programs and functionals share no zero
| Program | Functional | Cutoff (eV) | Cell | Å³/atom | k-points | Energy (eV) | Pressure (GPa) | Largest force (eV/Å) |
| --- | --- | --- | --- | --- | --- | --- | --- | --- |
| VASP | r2scan+rvv10 (spin) | 500 | Sr1Cl2 | 28.430 | 8 | −39.74294 |  | 0.0000 |
| VASP | r2scan+rvv10 | 600 | Sr1Cl2 | 27.998 | 8 | −39.74831 | −0.010 | 0.0000 |
| VASP | r2scan+rvv10 | 600 | Sr1Cl2 | 27.998 | 16 | −39.74834 | 0.054 | 0.0000 |
| VASP | r2scan+rvv10 (spin) | 500 | Sr8Ge4 | 33.486 | 6 | −218.10864 |  | 0.0395 |
| VASP | r2scan+rvv10 | 600 | Sr8Ge4 | 33.112 | 6 | −218.11987 | −0.012 | 0.0045 |
| VASP | r2scan+rvv10 | 600 | Sr8Ge4 | 33.112 | 18 | −218.18516 | 0.043 | 0.0108 |
| VASP | r2scan+rvv10 (spin) | 500 | Sr4Cl8 | 25.865 | 9 | −159.07157 |  | 0.0276 |
| VASP | r2scan+rvv10 | 600 | Sr4Cl8 | 25.288 | 6 | −159.10204 | 0.018 | 0.0057 |
| VASP | r2scan+rvv10 | 600 | Sr4Cl8 | 25.288 | 20 | −159.10289 | 0.094 | 0.0059 |
| VASP | r2scan+rvv10 (spin) | 500 | Ge2Li4Sr2 | 23.198 | 10 | −86.16751 |  | 0.0721 |
| VASP | r2scan+rvv10 | 600 | Ge2Li4Sr2 | 22.725 | 16 | −86.18977 | 0.010 | 0.0120 |
| VASP | r2scan+rvv10 | 600 | Ge2Li4Sr2 | 22.725 | 54 | −86.18179 | −0.014 | 0.0148 |
| VASP | r2scan+rvv10 (spin) | 500 | Sr10Cl20 | 27.607 | 5 | −397.52460 |  | 0.0449 |
| VASP | r2scan+rvv10 | 600 | Sr10Cl20 | 26.909 | 3 | −397.60434 | 0.050 | 0.0081 |
| VASP | r2scan+rvv10 | 600 | Sr10Cl20 | 26.909 | 8 | −397.60820 | 0.094 | 0.0077 |
| VASP | r2scan+rvv10 (spin) | 500 | Li8Sr12 | 41.699 | 5 | −267.42168 |  | 0.1039 |
| VASP | r2scan+rvv10 | 600 | Li8Sr12 | 41.990 | 6 | −267.24612 | −0.010 | 0.0087 |
| VASP | r2scan+rvv10 | 600 | Li8Sr12 | 41.990 | 12 | −267.25136 | −0.036 | 0.0076 |
